# Searches of neighbouring compositions: Lu9Nb2Tl

DFT here is VASP in r²SCAN+rVV10. “The potential” is a learned interatomic potential.

Lu6NbTl2, as DFT relaxed it:
Pnma; a 6.569, b 15.112, c 9.311, α 90.0, β 90.0, γ 90.0
Lu 8d 0.961 0.599 0.781
Lu 4c 0.330 0.250 0.057
Lu 8d 0.689 0.089 0.937
Lu 4c 0.974 0.250 0.800
Nb 4c 0.779 0.250 0.120
Tl 8d 0.217 0.078 0.889
Lu has 11 or 12 neighbours at 2.99–3.83 Å; Nb has 9 neighbours at 2.99–3.24 Å; Tl has 10 neighbours at 3.05–3.56 Å.

The relaxation of Lu6NbTl2 on the coarser k-mesh, printed by the script:
step    energy/eV  volume/Å³  force/(eV/Å)  pressure/GPa  cycles
   1  -1426.93853    925.208        0.2505         -0.38      17
   2  -1426.87762    906.824        0.2537         0.572      30
   3  -1427.01812    923.192        0.0698         0.284      55
   4  -1427.01851    923.192         0.064        -0.066      16
   5  -1426.93673    904.848        0.0731         1.222      29
   6  -1427.02204    924.363        0.0184        -0.135      19

VASP's OSZICAR for Lu6NbTl2, on the final 5×4×3 k-mesh:
       N       E                     dE             d eps       ncg     rms          rms(c)
DAV:   1    -0.142715607780E+04   -0.14272E+04   -0.15188E+01 19170   0.130E+01    0.388E+01
DAV:   2    -0.142697728479E+04    0.17879E+00   -0.31321E+00 21915   0.174E+01    0.182E+01
DAV:   3    -0.142781842835E+04   -0.84114E+00   -0.49638E+00 22980   0.605E+00    0.564E+00
DAV:   4    -0.142695529388E+04    0.86313E+00   -0.20081E+00 21240   0.512E+00    0.175E+00
DAV:   5    -0.142705759729E+04   -0.10230E+00   -0.55816E-01 21345   0.163E+00    0.202E+00
DAV:   6    -0.142706522126E+04   -0.76240E-02   -0.10890E-01 24660   0.103E+00    0.189E+00
DAV:   7    -0.142707108096E+04   -0.58597E-02   -0.23371E-02 20835   0.112E+00    0.493E-01
DAV:   8    -0.142707656727E+04   -0.54863E-02   -0.16629E-02 22680   0.717E-01    0.262E-01
DAV:   9    -0.142707647069E+04    0.96580E-04   -0.62776E-03 23475   0.322E-01    0.465E-01
DAV:  10    -0.142707701388E+04   -0.54319E-03   -0.21907E-03 24960   0.294E-01    0.133E-01
DAV:  11    -0.142707776759E+04   -0.75372E-03   -0.11298E-03 20895   0.134E-01    0.697E-02
DAV:  12    -0.142707770665E+04    0.60941E-04   -0.61446E-04 17730   0.707E-02    0.125E-02
DAV:  13    -0.142707776237E+04   -0.55716E-04   -0.19215E-04 14520   0.249E-02    0.946E-03
DAV:  14    -0.142707778960E+04   -0.27233E-04   -0.90084E-06  9765   0.179E-02    0.491E-03
DAV:  15    -0.142707778678E+04    0.28185E-05   -0.46584E-06  9450   0.161E-02
   1 F= -.14270778E+04 E0= -.14270076E+04  d E =-.140408E+00

Lu9Nb2, as DFT relaxed it:
C2/m; a 20.761, b 3.493, c 16.906, α 90.0, β 105.3, γ 90.0
Lu 4i 0.530 0.000 0.604
Lu 4i 0.537 0.000 0.107
Lu 4i 0.824 0.000 0.297
Lu 4i 0.813 0.000 0.807
Lu 4i 0.743 0.500 0.413
Lu 4i 0.898 0.500 0.685
Lu 4i 0.615 0.500 0.978
Lu 4i 0.955 0.000 0.224
Lu 4i 0.887 0.000 0.508
Nb 4i 0.674 0.000 0.857
Nb 4i 0.762 0.500 0.941
Lu has 12 or 13 neighbours at 3.08–3.59 Å; Nb has 9 neighbours at 2.65–3.27 Å.

The relaxation of Lu9Nb2 on the coarser k-mesh, printed by the script:
step   energy/eV  volume/Å³  force/(eV/Å)  pressure/GPa  cycles
   1  -773.52761    592.351        0.3186        -0.446      24
   2  -773.49563    580.583        0.3381         0.706      31
   3  -773.56761    590.511        0.1028        -0.114      28
   4  -773.57076    590.524        0.0223        -0.049      22
   5  -773.57069    591.284        0.0074        -0.261      27
   6  -773.57068    591.284        0.0077        -0.199      22
   7   -773.5346    579.537        0.0208         0.825      26
   8  -773.57079    591.176        0.0024        -0.206      24

VASP's OSZICAR for Lu9Nb2, on the final 10×4×2 k-mesh:
       N       E                     dE             d eps       ncg     rms          rms(c)
DAV:   1    -0.775052806030E+03   -0.77505E+03   -0.14324E+01 36135   0.244E+01    0.407E+01
DAV:   2    -0.776882268396E+03   -0.18295E+01   -0.29680E+01 39060   0.207E+01    0.182E+01
DAV:   3    -0.793142557544E+03   -0.16260E+02   -0.96705E+01 41340   0.312E+01    0.226E+01
DAV:   4    -0.778155816050E+03    0.14987E+02   -0.80190E+01 38940   0.472E+01    0.892E+00
DAV:   5    -0.773297661348E+03    0.48582E+01   -0.18784E+01 39735   0.118E+01    0.352E+00
DAV:   6    -0.773609003688E+03   -0.31134E+00   -0.40972E+00 39870   0.886E+00    0.327E+00
DAV:   7    -0.773645946289E+03   -0.36943E-01   -0.67867E-01 35130   0.694E+00    0.306E+00
DAV:   8    -0.773654736102E+03   -0.87898E-02   -0.12471E-01 31980   0.236E+00    0.207E+00
DAV:   9    -0.773651928174E+03    0.28079E-02   -0.39851E-02 31395   0.193E+00    0.100E+00
DAV:  10    -0.773649530148E+03    0.23980E-02   -0.36904E-02 32070   0.215E+00    0.626E-01
DAV:  11    -0.773654000420E+03   -0.44703E-02   -0.19988E-02 33195   0.161E+00    0.840E-01
DAV:  12    -0.773654771951E+03   -0.77153E-03   -0.14569E-02 30690   0.546E-01    0.495E-01
DAV:  13    -0.773655142982E+03   -0.37103E-03   -0.35977E-03 32610   0.863E-01    0.123E-01
DAV:  14    -0.773655319762E+03   -0.17678E-03   -0.12527E-03 36645   0.439E-01    0.279E-01
DAV:  15    -0.773655247936E+03    0.71826E-04   -0.59617E-04 34155   0.301E-01    0.943E-02
DAV:  16    -0.773655334706E+03   -0.86770E-04   -0.38606E-04 32370   0.199E-01    0.501E-02
DAV:  17    -0.773655384533E+03   -0.49827E-04   -0.31159E-04 24360   0.108E-01    0.691E-02
DAV:  18    -0.773655425098E+03   -0.40565E-04   -0.10665E-04 19770   0.793E-02    0.588E-02
DAV:  19    -0.773655446500E+03   -0.21403E-04   -0.57743E-05 23625   0.502E-02    0.383E-02
DAV:  20    -0.773655481114E+03   -0.34613E-04   -0.48176E-05 20925   0.224E-02    0.138E-02
DAV:  21    -0.773655496879E+03   -0.15765E-04   -0.32454E-06 13905   0.215E-02    0.380E-03
DAV:  22    -0.773655501343E+03   -0.44644E-05   -0.46381E-06 14205   0.151E-02
   1 F= -.77365550E+03 E0= -.77357826E+03  d E =-.154483E+00

Lu12Nb2Tl3, as DFT relaxed it:
Cm; a 22.196, b 3.590, c 15.629, α 90.0, β 134.3, γ 90.0
Lu 2a 0.274 0.500 0.222
Lu 2a 0.566 0.500 0.373
Lu 2a 0.434 0.500 0.671
Lu 2a 0.483 0.000 0.124
Lu 2a 0.104 0.000 0.119
Lu 2a 0.872 0.000 0.861
Lu 2a 0.496 0.500 0.503
Lu 2a 0.307 0.500 0.003
Lu 2a 0.656 0.500 0.966
Lu 2a 0.602 0.000 0.746
Lu 2a 0.201 0.500 0.372
Lu 2a 0.773 0.500 0.617
Nb 2a 0.725 0.500 0.770
Nb 2a 0.650 0.000 0.599
Tl 2a 0.349 0.000 0.452
Tl 2a 0.499 0.000 0.880
Tl 2a 0.404 0.000 0.245
Lu has 11 to 14 neighbours at 3.07–4.05 Å; Nb has 9 neighbours at 2.62–3.26 Å; Tl has 8 or 9 neighbours at 3.07–3.64 Å.

The relaxation of Lu12Nb2Tl3 on the coarser k-mesh, printed by the script:
step   energy/eV  volume/Å³  force/(eV/Å)  pressure/GPa  cycles
   1  -659.12667    445.363        0.4288        -0.297      20
   2  -659.09501    436.515        0.4482         0.931      23
   3   -659.1602    445.221        0.0787        -0.283      74
   4  -659.16052    444.389        0.0568         0.023      20
   5  -659.16322     445.04        0.0328        -0.079      20
   6  -659.16322     445.04        0.0328        -0.088      29
   7  -659.12766    436.198        0.0599         1.131      21
   8  -659.16386    445.308        0.0125        -0.135      22

VASP's OSZICAR for Lu12Nb2Tl3, on the final 10×3×3 k-mesh:
       N       E                     dE             d eps       ncg     rms          rms(c)
DAV:   1    -0.734784113216E+03   -0.73478E+03   -0.21313E+02 34155   0.183E+02    0.392E+01
DAV:   2    -0.709191786194E+03    0.25592E+02   -0.53300E+02 32340   0.770E+01    0.296E+01
DAV:   3    -0.653344609487E+03    0.55847E+02   -0.13431E+02 31035   0.698E+01    0.293E+01
DAV:   4    -0.659947809674E+03   -0.66032E+01   -0.47329E+01 30750   0.152E+01    0.345E+01
DAV:   5    -0.660365749114E+03   -0.41794E+00   -0.37774E+00 34995   0.486E+00    0.281E+01
DAV:   6    -0.659220305562E+03    0.11454E+01   -0.30496E+00 32055   0.933E+00    0.279E+01
DAV:   7    -0.659374929678E+03   -0.15462E+00   -0.74444E-01 33390   0.664E+00    0.273E+01
DAV:   8    -0.659267517040E+03    0.10741E+00   -0.48403E-01 30705   0.808E+00    0.286E+01
DAV:   9    -0.659301673153E+03   -0.34156E-01   -0.27238E-01 29310   0.282E+00    0.305E+01
DAV:  10    -0.659320098942E+03   -0.18426E-01   -0.78868E-02 28320   0.197E+00    0.322E+01
DAV:  11    -0.659341407135E+03   -0.21308E-01   -0.27492E-02 29475   0.124E+00    0.353E+01
DAV:  12    -0.659364972767E+03   -0.23566E-01   -0.13399E-02 31500   0.106E+00    0.378E+01
DAV:  13    -0.659396053930E+03   -0.31081E-01   -0.11044E-02 30135   0.605E-01    0.409E+01
DAV:  14    -0.659366321649E+03    0.29732E-01   -0.58840E-03 26565   0.524E-01    0.388E+01
DAV:  15    -0.659328839077E+03    0.37483E-01   -0.12035E-02 29595   0.794E-01    0.351E+01
DAV:  16    -0.659229670263E+03    0.99169E-01   -0.13037E-01 29160   0.325E+00    0.220E+01
DAV:  17    -0.659197991679E+03    0.31679E-01   -0.98716E-02 30315   0.303E+00    0.122E+01
DAV:  18    -0.659193953070E+03    0.40386E-02   -0.41604E-02 27255   0.161E+00    0.745E+00
DAV:  19    -0.659195452224E+03   -0.14992E-02   -0.12679E-02 32145   0.560E-01    0.683E+00
DAV:  20    -0.659195527822E+03   -0.75599E-04   -0.32653E-03 26565   0.259E-01    0.650E+00
DAV:  21    -0.659195747000E+03   -0.21918E-03   -0.68390E-04 31875   0.106E-01    0.653E+00
DAV:  22    -0.659195039338E+03    0.70766E-03   -0.33151E-04 27090   0.191E-01    0.591E+00
DAV:  23    -0.659192945135E+03    0.20942E-02   -0.11127E-02 27780   0.125E+00    0.178E+00
DAV:  24    -0.659193575981E+03   -0.63085E-03   -0.36181E-03 32265   0.520E-01    0.542E-01
DAV:  25    -0.659193703549E+03   -0.12757E-03   -0.60677E-04 30225   0.182E-01    0.372E-01
DAV:  26    -0.659193963748E+03   -0.26020E-03   -0.39542E-04 31530   0.170E-01    0.168E-01
DAV:  27    -0.659194037693E+03   -0.73945E-04   -0.14478E-04 26400   0.167E-01    0.230E-01
DAV:  28    -0.659194062133E+03   -0.24440E-04   -0.47331E-05 19920   0.184E-01    0.164E-01
DAV:  29    -0.659194111576E+03   -0.49443E-04   -0.37509E-05 21420   0.194E-01    0.106E-01
DAV:  30    -0.659194126804E+03   -0.15228E-04   -0.53530E-05 20115   0.484E-02    0.103E-01
DAV:  31    -0.659194121282E+03    0.55215E-05   -0.28570E-05 13920   0.438E-02    0.833E-02
DAV:  32    -0.659194131176E+03   -0.98938E-05   -0.86526E-06 13845   0.343E-02    0.537E-02
DAV:  33    -0.659194121653E+03    0.95237E-05   -0.12114E-05 14865   0.616E-02    0.142E-02
DAV:  34    -0.659194139275E+03   -0.17623E-04   -0.64612E-06 12780   0.213E-02    0.161E-02
DAV:  35    -0.659194143558E+03   -0.42827E-05   -0.49994E-06 12675   0.128E-02
   1 F= -.65919414E+03 E0= -.65915152E+03  d E =-.852405E-01

Lu5Tl3, as DFT relaxed it:
P63/mcm; a 8.753, b 8.753, c 6.409, α 90.0, β 90.0, γ 120.0
Lu 4d 0.333 0.667 0.500
Lu 6g 0.000 0.765 0.250
Tl 6g 0.000 0.401 0.250
Lu has 14 or 15 neighbours at 3.06–3.81 Å; Tl has 9 neighbours at 3.06–3.52 Å.

The relaxation of Lu5Tl3 on the coarser k-mesh, printed by the script:
step   energy/eV  volume/Å³  force/(eV/Å)  pressure/GPa  cycles
   1  -694.94818     424.98        0.2724         0.081      13
   2  -694.91748    416.534        0.2638         1.398      22
   3  -694.99859    425.066        0.0743        -0.119      18
   4  -695.00005    425.305        0.0441        -0.052      15
   5  -695.00172    425.247        0.0072        -0.108      15

VASP's OSZICAR for Lu5Tl3, on the final 5×5×5 k-mesh:
       N       E                     dE             d eps       ncg     rms          rms(c)
DAV:   1    -0.695045884490E+03   -0.69505E+03   -0.67530E+00  7120   0.131E+01    0.233E+00
DAV:   2    -0.694962655220E+03    0.83229E-01   -0.11751E+00  8288   0.715E+00    0.621E-01
DAV:   3    -0.694994485840E+03   -0.31831E-01   -0.21314E-01 10112   0.138E+00    0.688E-01
DAV:   4    -0.694999747677E+03   -0.52618E-02   -0.19889E-02 10872   0.527E-01    0.631E-01
DAV:   5    -0.695012323037E+03   -0.12575E-01   -0.89526E-03  8096   0.437E-01    0.239E-01
DAV:   6    -0.695014818459E+03   -0.24954E-02   -0.37917E-03  7712   0.370E-01    0.128E-01
DAV:   7    -0.695014802141E+03    0.16318E-04   -0.90345E-04  8848   0.130E-01    0.811E-02
DAV:   8    -0.695014684086E+03    0.11805E-03   -0.17334E-04  8760   0.455E-02    0.547E-02
DAV:   9    -0.695014508357E+03    0.17573E-03   -0.91435E-05  7880   0.493E-02    0.372E-03
DAV:  10    -0.695014555743E+03   -0.47385E-04   -0.25012E-05  5752   0.218E-02    0.338E-03
DAV:  11    -0.695014544911E+03    0.10832E-04   -0.33333E-06  3520   0.122E-02    0.146E-03
DAV:  12    -0.695014545629E+03   -0.71812E-06   -0.14425E-06  3384   0.102E-02
   1 F= -.69501455E+03 E0= -.69497905E+03  d E =-.709960E-01

The lowest states of the two searches for Lu6NbTl2, in the potential:
group  atoms  Å³/atom  meV/atom
Pnma      36    25.70       0.0
P21       36    25.64       9.3
Imm2      18    26.12       9.4
Imm2      18    26.12       9.4
Cmc21     54    25.70      10.1
P-1       36    25.70      11.9
Pbcm      36    25.35      15.9
R3m       27    26.14      17.2
P1        54    25.39      19.4
P21/c     36    25.57      21.1
R3m       27    26.02      21.6
P-1       54    25.55      22.1

The lowest of them:
Pnma; a 6.580, b 15.101, c 9.312, α 90.0, β 90.0, γ 90.0
Lu 8d 0.959 0.596 0.782
Lu 4c 0.334 0.250 0.058
Lu 8d 0.686 0.087 0.937
Lu 4c 0.971 0.250 0.800
Nb 4c 0.784 0.250 0.119
Tl 8d 0.213 0.079 0.890
Lu has 11 or 12 neighbours at 3.01–3.79 Å; Nb has 9 neighbours at 3.01–3.21 Å; Tl has 10 neighbours at 3.05–3.56 Å.

The lowest states of the two searches for Lu12Nb2Tl3, in the potential:
group  atoms  Å³/atom  meV/atom
Cm        17    26.20       0.0
Cm        17    26.20       5.6
Cm        17    26.20       5.6
P1        17    26.12       7.8
P1        17    26.12       7.8
Cm        17    26.14       9.0
P1        34    26.20       9.5
Cm        17    26.15       9.7
Cm        17    26.21      10.5
P1        17    26.22      10.9
P1        17    26.22      10.9
Cm        34    26.17      12.3

The lowest of them:
Cm; a 22.216, b 3.600, c 15.682, α 90.0, β 134.7, γ 90.0
Lu 2a 0.275 0.500 0.222
Lu 2a 0.567 0.500 0.371
Lu 2a 0.433 0.500 0.670
Lu 2a 0.483 0.000 0.125
Lu 2a 0.104 0.000 0.118
Lu 2a 0.874 0.000 0.865
Lu 2a 0.494 0.500 0.498
Lu 2a 0.306 0.500 0.006
Lu 2a 0.653 0.500 0.963
Lu 2a 0.600 0.000 0.743
Lu 2a 0.202 0.500 0.374
Lu 2a 0.774 0.500 0.619
Nb 2a 0.726 0.500 0.773
Nb 2a 0.648 0.000 0.597
Tl 2a 0.351 0.000 0.452
Tl 2a 0.498 0.000 0.880
Tl 2a 0.405 0.000 0.246
Lu has 12 to 14 neighbours at 3.07–4.09 Å; Nb has 9 neighbours at 2.67–3.26 Å; Tl has 8 or 9 neighbours at 3.08–3.57 Å.

The lowest states of the two searches for Lu5NbTl2, in the potential:
group   atoms  Å³/atom  meV/atom
Cmcm       32    25.40       0.0
I4/mcm     16    25.46       0.4
I4/mcm     16    25.46       0.4
P4/mmm     32    25.66       1.5
C2/m       32    25.40       2.0
Fmmm       32    25.68       2.1
Cmcm       32    25.40       3.6
Cm         32    25.19       4.0
P21/m      16    25.11       5.0
P1         32    25.44       5.7
P-1        16    25.25       9.6
P-1        16    25.15      10.4

The lowest of them:
Cmcm; a 6.966, b 14.879, c 15.685, α 90.0, β 90.0, γ 90.0
Lu 8g 0.262 0.360 0.750
Lu 8f 0.500 0.479 0.358
Lu 8f 0.000 0.242 0.881
Lu 8f 0.000 0.486 0.362
Lu 8f 0.500 0.240 0.900
Nb 8g 0.208 0.348 0.250
Tl 16h 0.255 0.392 0.983
Lu has 11 or 12 neighbours at 3.06–3.66 Å; Nb has 10 neighbours at 2.90–3.29 Å; Tl has 9 neighbours at 3.11–3.69 Å.

The lowest states of the two searches for Lu5NbTl3, in the potential:
group  atoms  Å³/atom  meV/atom
P-62m     18    24.75       0.0
P-62m     18    24.75       0.0
P1        18    24.75       6.2
P1        18    24.74       6.2
Amm2      54    24.70       7.2
Amm2      54    24.70       7.2
C2/m      18    24.81       7.2
R-3       18    24.41       8.0
R-3       18    24.41       8.0
P1        18    24.73      10.6
P1        18    24.73      10.6
P1        54    24.77      11.5

The lowest of them:
P-62m; a 8.899, b 8.899, c 6.495, α 90.0, β 90.0, γ 120.0
Lu 3f 0.000 0.267 0.000
Lu 3g 0.000 0.681 0.500
Lu 4h 0.333 0.667 0.246
Nb 2e 0.000 0.000 0.692
Tl 3f 0.616 0.000 0.000
Tl 3g 0.343 0.000 0.500
Lu has 11 or 14 neighbours at 2.95–3.67 Å; Nb has 7 neighbours at 2.49–3.11 Å; Tl has 9 neighbours at 2.95–3.36 Å.

The lowest states of the two searches for Lu9Nb2, in the potential:
group  atoms  Å³/atom  meV/atom
C2/m      22    26.93       0.0
C2/m      22    26.75      10.9
P21/m     22    26.75      11.0
C2/m      44    26.75      12.0
C2/m      22    26.74      12.1
P21/m     22    26.75      12.1
C2/m      11    26.74      12.2
P1        44    26.70      19.8
P1        44    26.65      20.5
P2/m      22    26.88      22.2
P-1       44    26.64      24.0
Cm        44    26.80      24.3

The lowest of them:
C2/m; a 20.875, b 3.485, c 16.906, α 90.0, β 105.6, γ 90.0
Lu 4i 0.530 0.000 0.603
Lu 4i 0.538 0.000 0.106
Lu 4i 0.826 0.000 0.296
Lu 4i 0.812 0.000 0.808
Lu 4i 0.744 0.500 0.412
Lu 4i 0.897 0.500 0.685
Lu 4i 0.614 0.500 0.977
Lu 4i 0.958 0.000 0.224
Lu 4i 0.887 0.000 0.508
Nb 4i 0.672 0.000 0.857
Nb 4i 0.763 0.500 0.942
Lu has 12 or 13 neighbours at 3.11–3.58 Å; Nb has 9 neighbours at 2.69–3.32 Å.

The lowest states of the two searches for Lu3Nb, in the potential:
group  atoms  Å³/atom  meV/atom
Pm        24    26.14       0.0
Pm        24    25.96       0.0
Pm        24    25.98       9.3
P1        48    26.16      12.2
Cm        48    26.32      12.2
Pm        48    26.15      13.2
C2/m       8    25.81      15.6
Pm        16    25.80      16.1
P-1       16    25.87      17.2
P21/m      8    26.10      17.9
Cm        16    25.91      20.8
P-1       32    25.86      26.7

The lowest of them:
Pm; a 7.915, b 3.503, c 22.846, α 90.0, β 98.0, γ 90.0
Lu 1a 0.019 0.000 0.001
Lu 1b 0.326 0.500 0.095
Lu 1a 0.636 0.000 0.185
Lu 1b 0.347 0.500 0.246
Lu 1a 0.653 0.000 0.339
Lu 1b 0.666 0.500 0.759
Lu 1b 0.724 0.500 0.910
Lu 1a 0.420 0.000 0.977
Lu 1b 0.728 0.500 0.066
Lu 1a 0.036 0.000 0.156
Lu 1b 0.945 0.500 0.275
Lu 1a 0.255 0.000 0.365
Lu 1b 0.949 0.500 0.432
Lu 1a 0.313 0.000 0.512
Lu 1b 0.007 0.500 0.587
Lu 1a 0.372 0.000 0.667
Lu 1b 0.067 0.500 0.737
Lu 1a 0.361 0.000 0.828
Nb 1b 0.545 0.500 0.441
Nb 1a 0.733 0.000 0.513
Nb 1b 0.588 0.500 0.587
Nb 1a 0.778 0.000 0.659
Nb 1a 0.949 0.000 0.835
Nb 1b 0.135 0.500 0.902
Lu has 12 or 13 neighbours at 3.08–3.69 Å; Nb has 9 neighbours at 2.63–3.32 Å.

The lowest states of the two searches for LuNb, in the potential:
group   atoms  Å³/atom  meV/atom
P4/nmm      8    23.25       0.0
P4/mmm     16    23.25       2.5
Fmm2       48    23.31       5.3
P4mm       18    23.30       9.2
P4/nmm      4    23.36       9.5
P4/nmm      4    23.36       9.5
P4mm       12    23.32      11.3
P4/mmm      6    23.26      16.5
Cm         32    23.10      21.0
P4/mmm      8    23.37      22.6
Fd-3m      24    23.23      30.7
Cmm2       48    23.42      39.0

The lowest of them:
P4/nmm (origin choice 1); a 3.401, b 3.401, c 16.086, α 90.0, β 90.0, γ 90.0
Lu 2c 0.500 0.000 0.574
Lu 2c 0.500 0.000 0.266
Nb 2c 0.000 0.500 0.143
Nb 2c 0.500 0.000 0.051
Lu has 12 or 13 neighbours at 3.12–3.52 Å; Nb has 9 or 10 neighbours at 2.82–3.45 Å.
